# More states and competing phases in DFT: TiXeO3

DFT here is VASP in r²SCAN+rVV10.

Ti2XeO4, as DFT relaxed it:
P-1; a 4.764, b 4.764, c 13.030, α 88.0, β 79.6, γ 77.9
Ti 2i 0.793 0.500 0.914
Ti 2i 0.708 0.001 0.086
Xe 2i 0.810 0.253 0.386
O 2i 0.519 0.250 0.961
O 2i 0.019 0.750 0.961
O 2i 0.418 0.251 0.166
O 2i 0.918 0.751 0.166
Ti has 6 O at 1.81–2.20 Å; Ti–Ti contacts of 2.99 Å.

The relaxation of Ti2XeO4 on the coarser k-mesh, printed by the script:
step   energy/eV  volume/Å³  force/(eV/Å)  pressure/GPa  cycles
   1    -192.033    285.464        0.2781         0.291      13
   2  -192.02969    291.182        0.2961          0.04      13
   3  -192.04533    285.191        0.0521         0.069      13
   4  -192.04523    284.273        0.0123         0.088      12
   5  -192.04511    283.132        0.0211         0.126      13
   6  -192.04523    283.584        0.0155         0.124      13
   7  -192.04525    285.756         0.037         0.001      14
   8  -192.04555    284.384         0.004         0.071      13

VASP's OSZICAR for Ti2XeO4, on the final 5×5×2 k-mesh:
       N       E                     dE             d eps       ncg     rms          rms(c)
DAV:   1    -0.192906426758E+03   -0.19291E+03   -0.38181E+00  7268   0.329E+01    0.555E+00
DAV:   2    -0.192195329582E+03    0.71110E+00   -0.21772E+00  7752   0.270E+01    0.296E+00
DAV:   3    -0.192076173339E+03    0.11916E+00   -0.27155E-01  7296   0.980E+00    0.849E-01
DAV:   4    -0.192054313148E+03    0.21860E-01   -0.20239E-01  7672   0.382E+00    0.552E-01
DAV:   5    -0.192052762548E+03    0.15506E-02   -0.45877E-02  7320   0.192E+00    0.177E-01
DAV:   6    -0.192047568861E+03    0.51937E-02   -0.55927E-03  7064   0.747E-01    0.841E-02
DAV:   7    -0.192046128099E+03    0.14408E-02   -0.48181E-03  7288   0.489E-01    0.626E-02
DAV:   8    -0.192046043922E+03    0.84177E-04   -0.10876E-03  7112   0.254E-01    0.311E-02
DAV:   9    -0.192045915432E+03    0.12849E-03   -0.61322E-04  6512   0.177E-01    0.124E-02
DAV:  10    -0.192045936754E+03   -0.21322E-04   -0.22125E-04  6040   0.921E-02    0.789E-03
DAV:  11    -0.192045953779E+03   -0.17025E-04   -0.14853E-05  4392   0.428E-02    0.365E-03
DAV:  12    -0.192045955246E+03   -0.14664E-05   -0.21984E-06  3512   0.253E-02
   1 F= -.19204596E+03 E0= -.19204596E+03  d E =-.114660E-52

TiXe2O4, as DFT relaxed it:
P1; a 5.994, b 7.370, c 37.446, α 85.2, β 88.4, γ 90.0
Ti 0.762 0.804 0.531
Ti 0.523 0.579 0.472
Ti 0.262 0.804 0.531
Ti 0.023 0.579 0.472
Ti 0.262 0.304 0.531
Ti 0.023 0.079 0.472
Ti 0.762 0.304 0.531
Ti 0.523 0.079 0.472
Xe 0.731 0.511 0.714
Xe 0.053 0.434 0.289
Xe 0.245 0.511 0.635
Xe 0.052 0.875 0.368
Xe 0.060 0.556 0.129
Xe 0.692 0.510 0.872
Xe 0.098 0.999 0.207
Xe 0.214 0.492 0.794
Xe 0.243 0.008 0.716
Xe 0.572 0.939 0.288
Xe 0.753 0.013 0.635
Xe 0.541 0.375 0.368
Xe 0.635 0.080 0.126
Xe 0.237 0.973 0.878
Xe 0.561 0.498 0.209
Xe 0.737 0.016 0.796
O 0.520 0.822 0.488
O 0.020 0.822 0.488
O 0.765 0.561 0.515
O 0.265 0.561 0.515
O 0.333 0.884 0.057
O 0.760 0.118 0.940
O 0.567 0.450 0.974
O 0.821 0.716 0.036
O 0.277 0.591 0.444
O 0.507 0.792 0.559
O 0.777 0.591 0.444
O 0.007 0.792 0.559
O 0.968 0.687 0.015
O 0.549 0.614 0.969
O 0.308 0.362 0.049
O 0.803 0.959 0.948
O 0.020 0.322 0.488
O 0.520 0.322 0.488
O 0.265 0.061 0.515
O 0.765 0.061 0.515
O 0.449 0.470 0.055
O 0.072 0.475 0.950
O 0.313 0.965 0.974
O 0.860 0.256 0.031
O 0.777 0.091 0.444
O 0.007 0.292 0.559
O 0.277 0.091 0.444
O 0.507 0.292 0.559
O 0.747 0.130 0.023
O 0.242 0.104 0.985
O 0.173 0.967 0.068
O 0.173 0.413 0.925
Ti has 6 O at 1.81–2.20 Å; O–O contacts of 1.21 Å; Ti–Ti contacts of 3.00 Å.

The relaxation of TiXe2O4 on the coarser k-mesh, printed by the script:
step   energy/eV  volume/Å³  force/(eV/Å)  pressure/GPa  cycles
   1  -757.72921   1666.915        0.2517          0.09      31
   2  -757.73058   1646.722        0.2504         0.186      16
   3  -757.76722   1654.526        0.0713        -0.018      16
   4  -757.77133   1653.981        0.0354        -0.015      12
   5  -757.77454    1644.32        0.0876         0.006      16
   6  -757.77579   1636.985        0.1842         0.004      17
   7  -757.77859   1640.663        0.0739         0.007      11
   8  -757.78098   1647.674        0.0374        -0.011      10

VASP's OSZICAR for TiXe2O4, on the final 4×3×1 k-mesh:
       N       E                     dE             d eps       ncg     rms          rms(c)
DAV:   1     0.634393117829E+04    0.63439E+04   -0.18318E+05  7800   0.157E+03
DAV:   2     0.660756579464E+03   -0.56832E+04   -0.53680E+04 12480   0.665E+02
DAV:   3    -0.815163253124E+03   -0.14759E+04   -0.14411E+04 14955   0.487E+02
DAV:   4    -0.968112746389E+03   -0.15295E+03   -0.14544E+03 14970   0.209E+02
DAV:   5    -0.984028111841E+03   -0.15915E+02   -0.15443E+02 14745   0.513E+01
DAV:   6    -0.986488821889E+03   -0.24607E+01   -0.24016E+01 14865   0.215E+01    0.517E+01
DAV:   7    -0.775201319926E+03    0.21129E+03   -0.64271E+01 13260   0.450E+01    0.312E+01
DAV:   8    -0.764342478028E+03    0.10859E+02   -0.19787E+02 14580   0.552E+01    0.316E+01
DAV:   9    -0.759047349660E+03    0.52951E+01   -0.52842E+01 13905   0.523E+01    0.115E+01
DAV:  10    -0.760006222447E+03   -0.95887E+00   -0.11173E+01 14730   0.110E+01    0.113E+01
DAV:  11    -0.757781416213E+03    0.22248E+01   -0.40876E+00 14100   0.127E+01    0.339E+00
DAV:  12    -0.757855256771E+03   -0.73841E-01   -0.11630E+00 14580   0.501E+00    0.135E+00
DAV:  13    -0.757877140401E+03   -0.21884E-01   -0.12586E-01 14340   0.162E+00    0.111E+00
DAV:  14    -0.757857850748E+03    0.19290E-01   -0.46628E-02 14115   0.178E+00    0.572E-01
DAV:  15    -0.757842788290E+03    0.15062E-01   -0.30154E-02 14595   0.931E-01    0.204E-01
DAV:  16    -0.757839838654E+03    0.29496E-02   -0.12019E-02 14445   0.403E-01    0.292E-01
DAV:  17    -0.757829971029E+03    0.98676E-02   -0.53089E-03 14265   0.568E-01    0.168E-01
DAV:  18    -0.757823404961E+03    0.65661E-02   -0.63168E-03 13365   0.332E-01    0.866E-02
DAV:  19    -0.757820231629E+03    0.31733E-02   -0.44860E-03 13980   0.294E-01    0.148E-01
DAV:  20    -0.757817403567E+03    0.28281E-02   -0.47838E-03 14325   0.357E-01    0.494E-02
DAV:  21    -0.757817373309E+03    0.30258E-04   -0.53427E-03 12150   0.205E-01    0.420E-02
DAV:  22    -0.757817446795E+03   -0.73486E-04   -0.85907E-04 11355   0.937E-02    0.471E-02
DAV:  23    -0.757817449079E+03   -0.22838E-05   -0.32541E-05  6645   0.336E-02
   1 F= -.75781745E+03 E0= -.75781745E+03  d E =-.898784E-13  mag=    16.0045
